# A search under pressure: Ti6Sn2PbBr36

DFT here is VASP in r²SCAN+rVV10.

S1 at 1 GPa, as DFT relaxed it:
I222; a 10.783, b 16.259, c 16.261, α 90.0, β 90.0, γ 90.0
Ti 8k 0.000 0.667 0.334
Ti 4g 0.500 0.167 0.500
Sn 4i 0.000 0.000 0.167
Pb 2c 0.000 0.000 0.500
Br 8k 0.374 0.250 0.420
Br 8k 0.126 0.750 0.414
Br 8k 0.368 0.587 0.419
Br 8k 0.377 0.915 0.417
Br 8k 0.127 0.251 0.253
Br 8k 0.378 0.085 0.250
Br 8k 0.138 0.091 0.411
Br 8k 0.867 0.913 0.747
Br 8k 0.123 0.415 0.417
Ti has 4 Br at 2.32 Å; Sn has 4 Br at 2.45 Å; Pb has 4 Br at 2.55 Å.

VASP's OSZICAR for S1 at 1 GPa, and the stress from its OUTCAR, to which the script adds a correction for the finite basis (the Pulay stress):
       N       E                     dE             d eps       ncg     rms          rms(c)
DAV:   1    -0.715773874169E+03   -0.71577E+03   -0.83369E+00  5264   0.242E+01    0.817E+00
DAV:   2    -0.715080974596E+03    0.69290E+00   -0.39361E+00  5472   0.260E+01    0.840E+00
DAV:   3    -0.713681576898E+03    0.13994E+01   -0.81505E-01  5352   0.174E+01    0.130E+00
DAV:   4    -0.713731089057E+03   -0.49512E-01   -0.23681E-01  5616   0.296E+00    0.667E-01
DAV:   5    -0.713728613544E+03    0.24755E-02   -0.38863E-02  5640   0.139E+00    0.394E-01
DAV:   6    -0.713728289369E+03    0.32418E-03   -0.75794E-03  5576   0.692E-01    0.179E-01
DAV:   7    -0.713728416581E+03   -0.12721E-03   -0.18444E-03  5536   0.472E-01    0.132E-01
DAV:   8    -0.713727998854E+03    0.41773E-03   -0.38494E-04  5360   0.281E-01    0.236E-02
DAV:   9    -0.713727986564E+03    0.12290E-04   -0.21737E-04  4896   0.559E-02    0.172E-02
DAV:  10    -0.713727996549E+03   -0.99848E-05   -0.74231E-06  2344   0.276E-02
   1 F= -.71372800E+03 E0= -.71372800E+03  d E =-.759033E-41
  in kB       8.71183     8.55186     8.73975    -0.00000     0.00000     0.00000
  external pressure =        8.67 kB  Pullay stress =        0.00 kB

S11 at 1 GPa, as DFT relaxed it:
C2; a 19.539, b 16.229, c 10.769, α 90.0, β 123.4, γ 90.0
Ti 4c 0.668 0.629 0.167
Ti 4c 0.167 0.463 0.169
Ti 4c 0.834 0.296 0.334
Sn 2b 0.000 0.960 0.500
Sn 2a 0.000 0.796 0.000
Pb 2b 0.000 0.633 0.500
Br 4c 0.086 0.539 0.724
Br 4c 0.588 0.547 0.961
Br 4c 0.085 0.213 0.710
Br 4c 0.914 0.545 0.786
Br 4c 0.089 0.874 0.720
Br 4c 0.249 0.545 0.125
Br 4c 0.249 0.711 0.875
Br 4c 0.087 0.708 0.956
Br 4c 0.248 0.378 0.873
Br 4c 0.084 0.380 0.962
Br 4c 0.084 0.211 0.206
Br 4c 0.086 0.885 0.216
Br 4c 0.084 0.378 0.459
Br 4c 0.091 0.720 0.452
Br 4c 0.748 0.547 0.373
Br 4c 0.253 0.713 0.378
Br 4c 0.583 0.549 0.448
Br 4c 0.249 0.381 0.376
Ti has 4 Br at 2.31–2.32 Å; Sn has 4 Br at 2.45 Å; Pb has 4 Br at 2.55 Å.

VASP's OSZICAR for S11 at 1 GPa, and the stress from its OUTCAR, to which the script adds a correction for the finite basis (the Pulay stress):
       N       E                     dE             d eps       ncg     rms          rms(c)
DAV:   1    -0.714727755430E+03   -0.71473E+03   -0.73682E+00  5272   0.193E+01    0.615E+00
DAV:   2    -0.714497010258E+03    0.23075E+00   -0.23739E+00  5248   0.204E+01    0.632E+00
DAV:   3    -0.713676034513E+03    0.82098E+00   -0.52934E-01  5440   0.130E+01    0.106E+00
DAV:   4    -0.713712831683E+03   -0.36797E-01   -0.13364E-01  5608   0.224E+00    0.589E-01
DAV:   5    -0.713709906980E+03    0.29247E-02   -0.27638E-02  5616   0.118E+00    0.370E-01
DAV:   6    -0.713708782854E+03    0.11241E-02   -0.55344E-03  5536   0.697E-01    0.154E-01
DAV:   7    -0.713708689901E+03    0.92953E-04   -0.13290E-03  5464   0.312E-01    0.737E-02
DAV:   8    -0.713708614112E+03    0.75790E-04   -0.23739E-04  4880   0.162E-01    0.140E-02
DAV:   9    -0.713708601760E+03    0.12352E-04   -0.70232E-05  3168   0.499E-02
   1 F= -.71370860E+03 E0= -.71370860E+03  d E =-.254034E-29
  in kB       8.72580     8.65362     8.70821    -0.00000    -0.00000     0.11121
  external pressure =        8.70 kB  Pullay stress =        0.00 kB

S18 at 1 GPa, as DFT relaxed it:
P1; a 10.781, b 12.694, c 12.709, α 79.4, β 64.9, γ 64.9
Ti 0.167 0.294 0.370
Ti 0.334 0.461 0.870
Ti 0.499 0.630 0.371
Ti 0.834 0.295 0.036
Ti 0.834 0.629 0.704
Ti 0.000 0.794 0.204
Sn 0.499 0.960 0.037
Sn 0.666 0.128 0.538
Pb 0.166 0.964 0.702
Br 0.706 0.467 0.374
Br 0.942 0.957 0.882
Br 0.711 0.127 0.712
Br 0.790 0.629 0.540
Br 0.718 0.786 0.037
Br 0.120 0.298 0.207
Br 0.875 0.459 0.039
Br 0.957 0.630 0.205
Br 0.882 0.131 0.363
Br 0.128 0.625 0.870
Br 0.879 0.792 0.701
Br 0.117 0.961 0.523
Br 0.040 0.131 0.039
Br 0.293 0.626 0.533
Br 0.044 0.792 0.368
Br 0.960 0.297 0.535
Br 0.041 0.464 0.702
Br 0.280 0.962 0.210
Br 0.213 0.144 0.703
Br 0.290 0.297 0.873
Br 0.206 0.794 0.040
Br 0.450 0.303 0.535
Br 0.214 0.457 0.367
Br 0.460 0.626 0.206
Br 0.391 0.784 0.706
Br 0.627 0.293 0.199
Br 0.378 0.461 0.034
Br 0.449 0.964 0.865
Br 0.373 0.129 0.369
Br 0.628 0.628 0.869
Br 0.539 0.795 0.372
Br 0.621 0.955 0.537
Br 0.541 0.461 0.707
Br 0.794 0.958 0.204
Br 0.548 0.132 0.037
Br 0.794 0.294 0.871
Ti has 4 Br at 2.31–2.32 Å; Sn has 4 Br at 2.45 Å; Pb has 4 Br at 2.55 Å.

VASP's OSZICAR for S18 at 1 GPa, and the stress from its OUTCAR, to which the script adds a correction for the finite basis (the Pulay stress):
       N       E                     dE             d eps       ncg     rms          rms(c)
DAV:   1    -0.714848056333E+03   -0.71485E+03   -0.74724E+00  7056   0.201E+01    0.645E+00
DAV:   2    -0.714577449693E+03    0.27061E+00   -0.25597E+00  7104   0.213E+01    0.665E+00
DAV:   3    -0.713669378788E+03    0.90807E+00   -0.56813E-01  7328   0.137E+01    0.108E+00
DAV:   4    -0.713707775239E+03   -0.38396E-01   -0.13717E-01  7440   0.224E+00    0.593E-01
DAV:   5    -0.713704926962E+03    0.28483E-02   -0.29027E-02  7440   0.122E+00    0.362E-01
DAV:   6    -0.713704010089E+03    0.91687E-03   -0.53991E-03  7456   0.657E-01    0.161E-01
DAV:   7    -0.713703947271E+03    0.62818E-04   -0.12548E-03  7420   0.315E-01    0.887E-02
DAV:   8    -0.713703805098E+03    0.14217E-03   -0.27953E-04  6784   0.188E-01    0.148E-02
DAV:   9    -0.713703797797E+03    0.73016E-05   -0.96520E-05  4976   0.520E-02
   1 F= -.71370380E+03 E0= -.71370380E+03  d E =-.171204E-35
  in kB       8.59902     8.68944     8.67196    -0.04833     0.06272    -0.05039
  external pressure =        8.65 kB  Pullay stress =        0.00 kB

PbBr2 at 1 GPa, as DFT relaxed it:
Pnma; a 7.898, b 4.708, c 9.456, α 90.0, β 90.0, γ 90.0
Pb 4c 0.236 0.750 0.905
Br 4c 0.020 0.750 0.165
Br 4c 0.858 0.250 0.423
Pb has 7 Br at 2.99–3.22 Å.

VASP's OSZICAR for PbBr2 at 1 GPa, and the stress from its OUTCAR, to which the script adds a correction for the finite basis (the Pulay stress):
       N       E                     dE             d eps       ncg     rms          rms(c)
DAV:   1    -0.339525811746E+03   -0.33953E+03   -0.20457E+00  2376   0.117E+01    0.110E+00
DAV:   2    -0.339483271997E+03    0.42540E-01   -0.16369E-01  3120   0.320E+00    0.562E-01
DAV:   3    -0.339472789392E+03    0.10483E-01   -0.82127E-02  2880   0.141E+00    0.205E-01
DAV:   4    -0.339472166212E+03    0.62318E-03   -0.85059E-03  2784   0.467E-01    0.124E-01
DAV:   5    -0.339472437962E+03   -0.27175E-03   -0.11690E-03  2752   0.302E-01    0.260E-02
DAV:   6    -0.339472446333E+03   -0.83704E-05   -0.81219E-05  3056   0.667E-02    0.104E-02
DAV:   7    -0.339472442480E+03    0.38529E-05   -0.99532E-06  1832   0.385E-02    0.419E-03
DAV:   8    -0.339472447044E+03   -0.45645E-05   -0.84827E-06  1536   0.154E-02    0.141E-03
DAV:   9    -0.339472447590E+03   -0.54533E-06   -0.16402E-06  1248   0.178E-02
   1 F= -.33947245E+03 E0= -.33947245E+03  d E =-.251443E-21
  in kB       9.53928     9.51982     9.73248     0.00000     0.00000     0.00000
  external pressure =        9.60 kB  Pullay stress =        0.00 kB

SnBr4 at 1 GPa, as DFT relaxed it:
C2/c; a 12.264, b 5.438, c 10.832, α 90.0, β 116.4, γ 90.0
Sn 4e 0.000 0.756 0.750
Br 8f 0.131 0.988 0.447
Br 8f 0.132 0.502 0.186
Sn has 4 Br at 2.45 Å.

VASP's OSZICAR for SnBr4 at 1 GPa, and the stress from its OUTCAR, to which the script adds a correction for the finite basis (the Pulay stress):
       N       E                     dE             d eps       ncg     rms          rms(c)
DAV:   1    -0.160563321449E+03   -0.16056E+03   -0.22697E+00  5996   0.169E+01    0.211E+00
DAV:   2    -0.160555483852E+03    0.78376E-02   -0.10878E-01  5956   0.380E+00    0.155E+00
DAV:   3    -0.160562660486E+03   -0.71766E-02   -0.52120E-02  5812   0.275E+00    0.305E-01
DAV:   4    -0.160561329990E+03    0.13305E-02   -0.65274E-03  5844   0.103E+00    0.149E-01
DAV:   5    -0.160561145646E+03    0.18434E-03   -0.67763E-04  6484   0.321E-01    0.448E-02
DAV:   6    -0.160561203740E+03   -0.58094E-04   -0.33689E-05  5012   0.157E-01    0.236E-02
DAV:   7    -0.160561146348E+03    0.57392E-04   -0.13394E-05  3948   0.416E-02    0.317E-03
DAV:   8    -0.160561150339E+03   -0.39912E-05   -0.88076E-07  2604   0.428E-02    0.478E-03
DAV:   9    -0.160561139878E+03    0.10461E-04   -0.17277E-06  2428   0.120E-02    0.118E-03
DAV:  10    -0.160561142922E+03   -0.30439E-05   -0.95673E-07  2604   0.399E-02    0.102E-03
DAV:  11    -0.160561143550E+03   -0.62757E-06   -0.39942E-07  2380   0.919E-03
   1 F= -.16056114E+03 E0= -.16056114E+03  d E =-.110860E-22
  in kB       9.74632     9.80874     9.66685    -0.00000    -0.00000    -0.00279
  external pressure =        9.74 kB  Pullay stress =        0.00 kB

TiBr4 at 1 GPa, as DFT relaxed it:
C2/c; a 11.976, b 7.368, c 6.254, α 90.0, β 90.5, γ 90.0
Ti 4e 0.000 0.337 0.750
Br 8f 0.118 0.614 0.925
Br 8f 0.874 0.131 0.598
Ti has 6 Br at 2.34–2.71 Å.

VASP's OSZICAR for TiBr4 at 1 GPa, and the stress from its OUTCAR, to which the script adds a correction for the finite basis (the Pulay stress):
       N       E                     dE             d eps       ncg     rms          rms(c)
DAV:   1    -0.149871749272E+03   -0.14987E+03   -0.30683E+00  4760   0.372E+01    0.748E+00
DAV:   2    -0.148927066340E+03    0.94468E+00   -0.35777E+00  4784   0.414E+01    0.929E+00
DAV:   3    -0.147733575019E+03    0.11935E+01   -0.95978E-01  4816   0.388E+01    0.205E+00
DAV:   4    -0.147696811886E+03    0.36763E-01   -0.52612E-01  4608   0.520E+00    0.459E-01
DAV:   5    -0.147712867874E+03   -0.16056E-01   -0.29648E-02  4272   0.136E+00    0.700E-01
DAV:   6    -0.147701879231E+03    0.10989E-01   -0.11090E-02  4976   0.218E+00    0.147E-01
DAV:   7    -0.147702677457E+03   -0.79823E-03   -0.55888E-03  4960   0.783E-01    0.188E-01
DAV:   8    -0.147701988693E+03    0.68876E-03   -0.17469E-03  4632   0.566E-01    0.433E-02
DAV:   9    -0.147701992612E+03   -0.39188E-05   -0.37996E-04  4888   0.147E-01    0.154E-02
DAV:  10    -0.147701987160E+03    0.54519E-05   -0.39726E-05  3712   0.304E-02    0.826E-03
DAV:  11    -0.147701989040E+03   -0.18807E-05   -0.45926E-06  2128   0.418E-02
   1 F= -.14770199E+03 E0= -.14770199E+03  d E =-.241187E-23
  in kB       8.02754     8.07450     8.09658     0.00000    -0.00000     0.05687
  external pressure =        8.07 kB  Pullay stress =        0.00 kB

Br at 1 GPa, as DFT relaxed it:
Cmce; a 6.566, b 4.095, c 8.612, α 90.0, β 90.0, γ 90.0
Br 8f 0.500 0.648 0.118
Br–Br contacts of 2.36 Å.

VASP's OSZICAR for Br at 1 GPa, and the stress from its OUTCAR, to which the script adds a correction for the finite basis (the Pulay stress):
       N       E                     dE             d eps       ncg     rms          rms(c)
DAV:   1    -0.522544075729E+02   -0.52254E+02   -0.50297E-01  6064   0.396E+00    0.348E-01
DAV:   2    -0.522546458734E+02   -0.23830E-03   -0.12861E-02  7616   0.541E-01    0.224E-01
DAV:   3    -0.522544396876E+02    0.20619E-03   -0.31259E-03  6904   0.275E-01    0.405E-02
DAV:   4    -0.522544520640E+02   -0.12376E-04   -0.48244E-04  7256   0.952E-02    0.266E-02
DAV:   5    -0.522544730253E+02   -0.20961E-04   -0.50166E-05  7176   0.388E-02    0.729E-03
DAV:   6    -0.522544723818E+02    0.64342E-06   -0.19050E-06  7392   0.608E-03
   1 F= -.52254472E+02 E0= -.52254472E+02  d E =-.551595E-11
  in kB       9.11784     9.43484     9.16885     0.00000     0.00000     0.00000
  external pressure =        9.24 kB  Pullay stress =        0.00 kB
